# A search for the full decomposition for S40: Na2Li2TiSiF12

Its self-consistent runs, the preliminary ones and those for corrections included. Energies and band edges depend on the cutoff and k-points, and different programs and functionals share no zero
| Program | Functional | Cutoff (eV) | Cell | Å³/atom | k-points | Energy (eV) | Pressure (GPa) | Largest force (eV/Å) |
| --- | --- | --- | --- | --- | --- | --- | --- | --- |
| VASP | r2scan+rvv10 (spin) | 500 | Li4Ti2F12 | 10.523 | 9 | −143.53589 |  | 0.0385 |
| VASP | r2scan+rvv10 | 600 | Li4Ti2F12 | 10.349 | 6 | −143.55449 | −0.008 | 0.0038 |
| VASP | r2scan+rvv10 | 600 | Li4Ti2F12 | 10.349 | 18 | −143.55454 | −0.084 | 0.0045 |
| VASP | r2scan+rvv10 (spin) | 500 | Li6Si3F18 | 9.631 | 10 | −193.22215 |  | 0.0430 |
| VASP | r2scan+rvv10 | 600 | Li6Si3F18 | 9.460 | 6 | −193.21027 | −0.025 | 0.0088 |
| VASP | r2scan+rvv10 | 600 | Li6Si3F18 | 9.460 | 19 | −193.21031 | −0.156 | 0.0083 |
| VASP | r2scan+rvv10 (spin) | 500 | Na6Ti3F18 | 13.632 | 6 | −209.46399 |  | 0.0530 |
| VASP | r2scan+rvv10 | 600 | Na6Ti3F18 | 13.264 | 3 | −209.42937 | 0.018 | 0.0052 |
| VASP | r2scan+rvv10 | 600 | Na6Ti3F18 | 13.264 | 14 | −209.43341 | 0.083 | 0.0051 |
| VASP | r2scan+rvv10 (spin) | 500 | Li30Si8 | 15.609 | 3 | −200.65384 |  | 0.0386 |
| VASP | r2scan+rvv10 | 600 | Li30Si8 | 15.679 | 4 | −200.87439 | 0.052 | 0.0097 |
| VASP | r2scan+rvv10 | 600 | Li30Si8 | 15.679 | 10 | −200.82317 | −0.058 | 0.0156 |
| VASP | r2scan+rvv10 (spin) | 500 | Ti10Si6 | 15.362 | 9 | −214.09353 |  | 0.0732 |
| VASP | r2scan+rvv10 (spin) | 600 | Ti10Si6 | 15.239 | 9 | −214.31697 | 0.028 | 0.0007 |
| VASP | r2scan+rvv10 (spin) | 600 | Ti10Si6 | 15.239 | 9 | −214.31675 | −0.006 | 0.0008 |
| VASP | r2scan+rvv10 (spin) | 500 | Ti10Si6 | 15.239 | 20 | −214.13847 |  | 0.0245 |
| VASP | r2scan+rvv10 | 500 | Ti10Si6 | 15.239 | 20 | −214.13689 |  | 0.0221 |
| VASP | r2scan+rvv10 | 600 | Ti10Si6 | 15.239 | 30 | −214.30280 | 0.063 | 0.0142 |
